# A molecule's splitting by DFT for F1-1: LuTiFeIrPt

Its self-consistent runs, the preliminary ones and those for corrections included. Energies and band edges depend on the cutoff and k-points, and different programs and functionals share no zero. A gap that is reported also takes in k-points off these meshes
| Program | Functional | Cutoff (eV) | Cell | Å³/atom | k-points | Energy (eV) | Band edges on its mesh (eV) | Pressure (GPa) | Largest force (eV/Å) |
| --- | --- | --- | --- | --- | --- | --- | --- | --- | --- |
| Our DFT code | r2scan (spin) | 500 | Lu2Ti2Fe2Ir2Pt2 | 16.299 | 16 | −92446.97350 |  | 2.534 | 0.3529 |
| Our DFT code | r2scan (spin) | 500 | Lu2Ti2Fe2Ir2Pt2 | 16.444 | 67 | −92447.09963 |  | −0.016 | 0.0009 |
| Our DFT code | r2scan (spin) | 500 | Lu2Ti2Fe2Ir2Pt2 | 16.444 | 128 | −92447.10463 |  | −0.022 | 0.0081 |
| Our DFT code | r2scan (spin) | 500 | Lu2Pt2Ir2Ti2Fe2 | 34.449 | 35 | −92445.06934 |  | −0.696 | 0.0106 |
| Our DFT code | r2scan | 500 | N2 | 975.000 | 1 | −769.62402 | −10.6330 −1.5166 | 0.000 | 0.0027 |
| Our DFT code | r2scan (spin) | 500 | Lu4Pt4Ir4Ti4Fe4N2 | 31.317 | 13 | −185657.48101 |  | 0.369 | 2.9534 |
| Our DFT code | r2scan (spin) | 500 | Lu4Pt4Ir4Ti4Fe4 | 34.449 | 9 | −184890.14290 |  | −0.656 | 0.0557 |
| Our DFT code | r2scan (spin) | 500 | Lu4Pt4Ir4Ti4Fe4N2 | 31.317 | 13 | −185657.16599 |  | 0.728 | 1.4026 |
| Our DFT code | r2scan (spin) | 500 | Lu4Pt4Ir4Ti4Fe4N2 | 31.317 | 13 | −185658.11338 |  | 0.686 | 0.4718 |
| Our DFT code | r2scan (spin) | 500 | Lu4Pt4Ir4Ti4Fe4N2 | 31.317 | 13 | −185658.11041 |  | 0.607 | 0.6219 |
| Our DFT code | r2scan (spin) | 500 | Lu4Pt4Ir4Ti4Fe4N2 | 31.317 | 13 | −185657.98450 |  | 0.962 | 0.8013 |
| Our DFT code | r2scan (spin) | 500 | Lu4Pt4Ir4Ti4Fe4N2 | 31.317 | 13 | −185658.00062 |  | 0.868 | 0.7146 |
| Our DFT code | r2scan (spin) | 500 | Lu4Pt4Ir4Ti4Fe4N2 | 31.317 | 13 | −185658.09348 |  | 0.638 | 0.5021 |
| Our DFT code | r2scan (spin) | 500 | Lu4Pt4Ir4Ti4Fe4N2 | 31.317 | 13 | −185658.16658 |  | 0.325 | 0.4342 |
| Our DFT code | r2scan (spin) | 500 | Lu4Pt4Ir4Ti4Fe4N2 | 31.317 | 13 | −185659.78300 |  | −0.751 | 1.0035 |
| Our DFT code | r2scan (spin) | 500 | Lu4Pt4Ir4Ti4Fe4N2 | 31.317 | 13 | −185659.77150 |  | −0.785 | 1.4348 |
| Our DFT code | r2scan (spin) | 500 | Lu4Pt4Ir4Ti4Fe4N2 | 31.317 | 13 | −185659.78591 |  | −0.685 | 0.2451 |
| Our DFT code | r2scan (spin) | 500 | Lu4Pt4Ir4Ti4Fe4N2 | 31.317 | 13 | −185659.79363 |  | −0.684 | 0.2121 |
| Our DFT code | r2scan (spin) | 500 | Lu4Pt4Ir4Ti4Fe4N2 | 31.317 | 13 | −185659.81809 |  | −0.690 | 0.1767 |
| Our DFT code | r2scan (spin) | 500 | Lu4Pt4Ir4Ti4Fe4N2 | 31.317 | 13 | −185659.87517 |  | −0.724 | 0.3329 |
| Our DFT code | r2scan (spin) | 500 | Lu4Pt4Ir4Ti4Fe4N2 | 31.317 | 13 | −185659.94522 |  | −0.749 | 0.4097 |
| Our DFT code | r2scan (spin) | 500 | Lu4Pt4Ir4Ti4Fe4N2 | 31.317 | 13 | −185660.00166 |  | −0.743 | 0.5158 |
| Our DFT code | r2scan (spin) | 500 | Lu4Pt4Ir4Ti4Fe4N2 | 31.317 | 13 | −185660.08067 |  | −0.775 | 0.6862 |
| Our DFT code | r2scan (spin) | 500 | Lu4Pt4Ir4Ti4Fe4N2 | 31.317 | 13 | −185660.14838 |  | −0.680 | 0.4386 |
| Our DFT code | r2scan (spin) | 500 | Lu4Pt4Ir4Ti4Fe4N2 | 31.317 | 13 | −185660.14139 |  | −0.707 | 0.6064 |
| Our DFT code | r2scan (spin) | 500 | Lu4Pt4Ir4Ti4Fe4N2 | 31.317 | 13 | −185660.15017 |  | −0.657 | 0.4277 |
| Our DFT code | r2scan (spin) | 500 | Lu4Pt4Ir4Ti4Fe4N2 | 31.317 | 13 | −185660.13335 |  | −0.669 | 0.4593 |
| Our DFT code | r2scan (spin) | 500 | Lu4Pt4Ir4Ti4Fe4N2 | 31.317 | 13 | −185660.08664 |  | −0.710 | 0.6115 |
| Our DFT code | r2scan (spin) | 500 | Lu4Pt4Ir4Ti4Fe4N2 | 31.317 | 13 | −185660.02414 |  | −0.689 | 0.6800 |
| Our DFT code | r2scan (spin) | 500 | Lu4Pt4Ir4Ti4Fe4N2 | 31.317 | 13 | −185659.95269 |  | −0.647 | 0.5253 |
| Our DFT code | r2scan (spin) | 500 | Lu4Pt4Ir4Ti4Fe4N2 | 31.317 | 13 | −185659.85173 |  | −0.657 | 0.7879 |
| Our DFT code | r2scan (spin) | 500 | Lu4Pt4Ir4Ti4Fe4N2 | 31.317 | 13 | −185659.68783 |  | −0.542 | 0.5133 |
| Our DFT code | r2scan (spin) | 500 | Lu4Pt4Ir4Ti4Fe4N2 | 31.317 | 13 | −185659.43334 |  | −0.407 | 0.8099 |
| Our DFT code | r2scan (spin) | 500 | Lu4Pt4Ir4Ti4Fe4N2 | 31.317 | 13 | −185659.09815 |  | −0.293 | 1.1208 |
| Our DFT code | r2scan (spin) | 500 | Lu4Pt4Ir4Ti4Fe4N2 | 31.317 | 13 | −185658.85321 |  | −0.285 | 1.1567 |
| Our DFT code | r2scan (spin) | 500 | Lu4Pt4Ir4Ti4Fe4N2 | 31.317 | 13 | −185659.03423 |  | −0.429 | 1.8244 |
| Our DFT code | r2scan (spin) | 500 | Lu4Pt4Ir4Ti4Fe4N2 | 31.317 | 13 | −185658.90329 |  | −0.117 | 4.6207 |
| Our DFT code | r2scan (spin) | 500 | Lu4Pt4Ir4Ti4Fe4N2 | 31.317 | 13 | −185657.58575 |  | −0.041 | 4.5343 |
| Our DFT code | r2scan (spin) | 500 | Lu4Pt4Ir4Ti4Fe4N2 | 31.317 | 13 | −185657.62286 |  | 1.157 | 1.4503 |
| Our DFT code | r2scan (spin) | 500 | Lu4Pt4Ir4Ti4Fe4N2 | 31.317 | 13 | −185658.06061 |  | 0.128 | 1.1021 |
| Our DFT code | r2scan (spin) | 500 | Lu4Pt4Ir4Ti4Fe4N2 | 31.317 | 13 | −185657.95638 |  | 1.283 | 1.2859 |
| Our DFT code | r2scan (spin) | 500 | Lu4Pt4Ir4Ti4Fe4N2 | 31.317 | 13 | −185657.67754 |  | 1.718 | 1.9942 |
| Our DFT code | r2scan (spin) | 500 | Lu4Pt4Ir4Ti4Fe4N2 | 31.317 | 13 | −185657.76680 |  | 1.521 | 1.3326 |
| Our DFT code | r2scan (spin) | 500 | Lu4Pt4Ir4Ti4Fe4N2 | 31.317 | 13 | −185657.66804 |  | 1.791 | 1.0832 |
| Our DFT code | r2scan (spin) | 500 | Lu4Pt4Ir4Ti4Fe4N2 | 31.317 | 13 | −185657.16971 |  | 2.710 | 1.1038 |
| Our DFT code | r2scan (spin) | 500 | Lu4Pt4Ir4Ti4Fe4N2 | 31.317 | 13 | −185657.01114 |  | 3.020 | 1.2160 |
| Our DFT code | r2scan (spin) | 500 | Lu4Pt4Ir4Ti4Fe4N2 | 31.317 | 13 | −185656.84786 |  | 3.182 | 1.2401 |
| Our DFT code | r2scan (spin) | 500 | Lu4Pt4Ir4Ti4Fe4N2 | 31.317 | 13 | −185656.71759 |  | 3.635 | 1.4124 |
| Our DFT code | r2scan (spin) | 500 | Lu4Pt4Ir4Ti4Fe4N2 | 31.317 | 13 | −185656.15255 |  | 4.548 | 1.7428 |
| Our DFT code | r2scan (spin) | 500 | Lu4Pt4Ir4Ti4Fe4N2 | 31.317 | 13 | −185656.08974 |  | 4.863 | 1.7551 |
| Our DFT code | r2scan (spin) | 500 | Lu4Pt4Ir4Ti4Fe4N2 | 31.317 | 13 | −185655.78560 |  | 5.195 | 1.7805 |
| Our DFT code | r2scan (spin) | 500 | Lu4Pt4Ir4Ti4Fe4N2 | 31.317 | 13 | −185655.68999 |  | 4.936 | 1.6946 |
| Our DFT code | r2scan (spin) | 500 | Lu4Pt4Ir4Ti4Fe4N2 | 31.317 | 13 | −185656.26677 |  | 3.972 | 1.2718 |
| Our DFT code | r2scan (spin) | 500 | Lu4Pt4Ir4Ti4Fe4N2 | 31.317 | 13 | −185656.46413 |  | 3.089 | 1.3446 |
| Our DFT code | r2scan (spin) | 500 | Lu4Pt4Ir4Ti4Fe4N2 | 31.317 | 13 | −185656.33568 |  | 3.117 | 1.5007 |
| Our DFT code | r2scan (spin) | 500 | Lu4Pt4Ir4Ti4Fe4N2 | 31.317 | 13 | −185657.48521 |  | 0.275 | 0.5552 |
| Our DFT code | r2scan (spin) | 500 | Lu4Pt4Ir4Ti4Fe4N2 | 31.317 | 13 | −185657.55821 |  | −0.174 | 0.4325 |
| Our DFT code | r2scan (spin) | 500 | Lu4Pt4Ir4Ti4Fe4N2 | 31.317 | 13 | −185657.56593 |  | −0.021 | 0.2940 |
| Our DFT code | r2scan (spin) | 500 | Lu4Pt4Ir4Ti4Fe4N2 | 31.317 | 13 | −185657.56984 |  | −0.310 | 0.2460 |
| Our DFT code | r2scan (spin) | 500 | Lu4Pt4Ir4Ti4Fe4N2 | 31.317 | 13 | −185657.57808 |  | −0.339 | 0.2396 |
| Our DFT code | r2scan (spin) | 500 | Lu4Pt4Ir4Ti4Fe4N2 | 31.317 | 13 | −185657.57968 |  | −0.446 | 0.2595 |
| Our DFT code | r2scan (spin) | 500 | Lu4Pt4Ir4Ti4Fe4N2 | 31.317 | 13 | −185657.58070 |  | −0.482 | 0.2700 |
| Our DFT code | r2scan (spin) | 500 | Lu4Pt4Ir4Ti4Fe4N2 | 31.317 | 13 | −185657.64573 |  | −0.228 | 0.5047 |
| Our DFT code | r2scan (spin) | 500 | Lu4Pt4Ir4Ti4Fe4N2 | 31.317 | 13 | −185660.12938 |  | −0.661 | 0.4433 |
| Our DFT code | r2scan (spin) | 500 | Lu4Pt4Ir4Ti4Fe4N2 | 31.317 | 13 | −185660.14059 |  | −0.657 | 0.4363 |
| Our DFT code | r2scan (spin) | 500 | Lu4Pt4Ir4Ti4Fe4N2 | 31.317 | 9 | −185659.90933 |  | −0.519 | 0.4354 |
| Our DFT code | r2scan (spin) | 500 | Lu4Pt4Ir4Ti4Fe4N2 | 31.317 | 13 | −185660.16897 |  | −0.705 | 0.0496 |
| Our DFT code | r2scan (spin) | 500 | Lu4Pt4Ir4Ti4Fe4N2 | 31.317 | 9 | −185659.69940 |  | −1.312 | 0.2293 |
